# Thermal expansion and heat capacity: KTlV6Ag2Au2O18, polymorph S185

The nominal charges in KTlV6Ag2Au2O18 are K +1, Tl +1, V +5, Ag +1, Au +1 and O -2.

Thermal expansion and heat capacity of polymorph S185, from harmonic phonons in the learned potential
| At 300 K | Value | Error bar | The bar covers |
| --- | --- | --- | --- |
| Volume expansion, first order (10⁻⁶/K) | 44.9 | ±6.0 | supercell, mesh and strain; the two theories |
| Volume expansion, quasi-harmonic over volume (10⁻⁶/K) | 50.9 | ±6.2 | the two theories; the fit's range |
| Grüneisen parameter, αBV/Cv | 1.17 | ±0.16 | supercell, mesh and strain; the two theories |
| Cp (J/(K mol of atoms)) | 19.45 | ±0.09 | supercell, mesh and strain; the expansion's bar |
| Vibrational entropy (J/(K mol of atoms)) | 24.44 | ±0.01 | supercell, mesh and strain |
| Static bulk modulus (GPa) | 62.1 | ±0.2 | supercell, mesh and strain |
| Bulk modulus, quasi-harmonic over volume (GPa) | 56.2 | ±1.0 | the fit's range |
| Cp (J/(g K)) | 0.403 | ±0.002 | supercell, mesh and strain; the expansion's bar |
| Debye temperature of the hot limit, from the mean square frequency (K) | 819 | not calculated | nothing |

Linear expansion of S185 at 300 K, to first order (10⁻⁶/K)
| Run | Along a | Along b | Along c | Least principal value | Middle | Greatest |
| --- | --- | --- | --- | --- | --- | --- |
| Main | 22.5 | 23.1 | 3.2 | −1.0 | 22.5 | 23.4 |
| Repeated with other settings | 21.5 | 28.5 | 0.8 | −4.1 | 20.1 | 29.7 |

Against temperature
| T (K) | Volume expansion, first order (10⁻⁶/K) | Volume expansion, quasi-harmonic over volume (10⁻⁶/K) | Cp, first order (J/(g K)) | Bulk modulus, quasi-harmonic over volume (GPa) |
| --- | --- | --- | --- | --- |
| 100 | 32.6 | 36.1 | 0.203 | 60.6 |
| 200 | 41.5 | 46.3 | 0.331 | 58.4 |
| 300 | 44.9 | 50.9 | 0.403 | 56.2 |
| 400 | 46.6 | none | 0.447 | none |
| 600 | 48.0 | none | 0.493 | none |
| 900 | 48.7 | none | 0.524 | none |

Sources of the error bar on the first-order volume expansion of S185, added in quadrature
| Source | Arithmetic | Change (10⁻⁶/K) |
| --- | --- | --- |
| supercell, mesh and strain | 45.67 − 44.95 | 0.72 |
| the two theories | 50.94 − 44.95 | 5.99 |

Limits and warnings
No bar covers anharmonicity beyond the quasi-harmonic level or the functional's error.
For Ag in S185 57% of the rms force isn't harmonic at 300 K, so that element's motion is rough from there.
No separate long-range electric term is added to the phonons, so the splitting of longitudinal from transverse optical modes is missing at Γ and rough near it.
Values above room temperature assume that the phase survives.

Wall time and hardware
The relaxation and the phonons at rest, under strain and at each volume, with their tests, in the learned potential, for S185 (60 atoms in the cell): 530 s on one H100 and 20 CPU cores, both shared with up to five other calculations.
